# The study of a defect for F2-1: Ge2Bi3Sb3F32

Its self-consistent runs, the preliminary ones and those for corrections included. Energies and band edges depend on the cutoff and k-points, and different programs and functionals share no zero. A gap that is reported also takes in k-points off these meshes
| Program | Functional | Cutoff (eV) | Cell | Å³/atom | k-points | Energy (eV) | Band edges on its mesh (eV) | Pressure (GPa) | Largest force (eV/Å) |
| --- | --- | --- | --- | --- | --- | --- | --- | --- | --- |
| Our DFT code | r2scan+rvv10 | 500 | Bi3Ge2Sb3F32 | 14.734 | 14 | −91227.74841 | 1.0294 6.3446 | −0.536 | 0.1988 |
| Our DFT code | r2scan+rvv10 | 500 | Bi3Ge2Sb3F32 | 14.442 | 14 | −91227.77769 | 1.2730 6.6147 | −0.001 | 0.0018 |
| Our DFT code | r2scan+rvv10 | 500 | Bi3Ge2Sb3F32 | 14.442 | 42 | −91227.77773 | 1.2775 6.5742 | −0.000 | 0.0018 |
| Our DFT code | r2scan (the frozen core as stored) | 500 | Bi3Ge2Sb3F32 | 14.442 | 14 | −91257.17536 | 1.2756 6.6388 | 0.909 | 0.0321 |
| Our DFT code | r2scan (the frozen core as stored) | 500 | Bi3Ge2Sb3F32 | 14.442 | 42 | −91257.17540 | 1.2800 6.6002 | 0.909 | 0.0321 |
| Our DFT code | r2scan (the frozen core as stored) | 500 | Bi3Ge2Sb3F32 | 14.442 | 42 | −91257.17540 | 1.2800 6.6002 |  |  |
| Our DFT code | hse06 (the frozen core as stored) | 500 | Bi3Ge2Sb3F32 | 14.442 | 7 | −91123.30458 | 0.5539 6.8963 |  |  |
| Our DFT code | r2scan (the frozen core as stored) | 500 | Bi3Ge2Sb3F32 | 14.442 | 19 | −91257.17546 | 1.2756 6.6222 | 0.909 | 0.0321 |
| VASP | r2scan | 420 | Bi3Ge2Sb3F32 | 14.442 | 19 | −481.35812 |  | −4.458 | 0.6941 |
| VASP | r2scan+rvv10 | 420 | Bi3Ge2Sb3F32 | 14.442 | 19 | −471.58576 |  | −5.257 | 0.7309 |
| Our DFT code | r2scan | 500 | Bi3Ge2Sb3F32 | 14.442 | 14 | −91257.19602 | 1.2759 6.6400 | 0.910 | 0.0259 |
| Our DFT code | r2scan | 500 | Bi3Ge2Sb3F32 | 14.442 | 42 | −91257.19606 | 1.2804 6.6015 | 0.910 | 0.0259 |
| Our DFT code | r2scan | 500 | Bi3Ge2Sb3F32 | 14.442 | 14 | −91257.19602 | 1.2759 6.6400 |  |  |
| VASP | r2scan+rvv10 | 420 | Bi2 | 36.734 | 85 | −116.42882 |  | −0.655 | 0.0733 |
| VASP | r2scan+rvv10 | 420 | Ge2 | 22.843 | 47 | −27.57068 |  | −0.285 | 0.0000 |
| VASP | r2scan+rvv10 | 420 | Sb2 | 31.584 | 111 | −51.07742 |  | −0.519 | 0.0882 |
| Our DFT code | r2scan+rvv10 (spin) | 500 | Sb1F5 | 14.772 | 18 | −10544.05326 | −0.3923 4.3004 | −2.135 | 0.2115 |
| Our DFT code | r2scan+rvv10 | 500 | Sb1F5 | 13.160 | 15 | −10544.10493 | 0.8412 5.5974 | 0.063 | 0.0079 |
| Our DFT code | r2scan+rvv10 | 500 | Sb1F5 | 13.179 | 18 | −10544.10499 | 0.8306 5.5787 | 0.014 | 0.0019 |
| Our DFT code | r2scan+rvv10 | 500 | Sb1F5 | 13.179 | 75 | −10544.10499 | 0.8277 5.5787 | 0.014 | 0.0019 |
| Our DFT code | r2scan+rvv10 (spin) | 500 | Bi2Ge2F14 | 14.236 | 14 | −44757.48754 | 2.0333 7.4348 | −1.318 | 0.1175 |
| Our DFT code | r2scan+rvv10 | 500 | Bi2Ge2F14 | 13.662 | 11 | −44757.55255 | 2.6687 8.1380 | 0.027 | 0.0255 |
| Our DFT code | r2scan+rvv10 | 500 | Bi2Ge2F14 | 13.662 | 53 | −44757.55270 | 2.6688 8.0669 | 0.027 | 0.0256 |
| Our DFT code | r2scan+rvv10 (spin) | 500 | Sb2Bi2F16 | 14.417 | 19 | −50764.31710 | 2.6259 6.8991 | −1.192 | 0.2631 |
| Our DFT code | r2scan+rvv10 | 500 | Sb2Bi2F16 | 14.308 | 14 | −50764.35561 | 2.7408 6.9916 | −0.049 | 0.0329 |
| Our DFT code | r2scan+rvv10 | 500 | Sb2Bi2F16 | 14.296 | 14 | −50764.35638 | 2.7471 7.0057 | 0.005 | 0.0143 |
| Our DFT code | r2scan+rvv10 | 500 | Sb2Bi2F16 | 14.296 | 74 | −50764.35642 | 2.7472 7.0589 | 0.005 | 0.0143 |
| Our DFT code | r2scan+rvv10 (spin) | 500 | Sb16F64 | 15.546 | 6 | −155768.44187 | 1.5191 5.5402 | −1.408 | 0.2379 |
| Our DFT code | r2scan+rvv10 | 500 | Sb16F64 | 15.112 | 4 | −155768.55756 | 1.8751 5.9610 | −0.043 | 0.0423 |
| Our DFT code | r2scan+rvv10 | 500 | Sb16F64 | 15.094 | 4 | −155768.55836 | 1.8948 5.9759 | 0.009 | 0.0310 |
| Our DFT code | r2scan+rvv10 | 500 | Sb16F64 | 15.094 | 14 | −155768.55819 | 1.9133 5.9758 | 0.009 | 0.0310 |
| Our DFT code | r2scan+rvv10 (spin) | 500 | Bi1F5 | 15.939 | 18 | −16451.85752 | −0.4839 2.3163 | −2.016 | 0.1401 |
| Our DFT code | r2scan+rvv10 | 500 | Bi1F5 | 14.023 | 15 | −16451.92595 | 0.9530 3.6958 | −0.070 | 0.0145 |
| Our DFT code | r2scan+rvv10 | 500 | Bi1F5 | 14.040 | 18 | −16451.92590 | 0.9484 3.6895 | 0.004 | 0.0008 |
| Our DFT code | r2scan+rvv10 | 500 | Bi1F5 | 14.040 | 75 | −16451.92600 | 0.9506 3.6895 | 0.004 | 0.0008 |

Its other runs
| Program | Run | Functional | Cutoff or basis | Atoms | k-mesh | Charge | Energy (eV) | Levels round the gap (eV) |
| --- | --- | --- | --- | --- | --- | --- | --- | --- |
| VASP | supercell | pbesol | 300 eV | 120 | one point |  | −574.92841 | −1.062 −1.052 3.142 3.264 |
| VASP | supercell | pbesol | 300 eV | 119 | one point | +1 | −570.74792 | −1.032 −1.008 1.540 3.213 |
| VASP | supercell | pbesol | 300 eV | 119 | one point | +1 | −571.57226 | −1.092 −1.070 3.047 3.142 |
| VASP | supercell | pbesol | 300 eV | 119 | one point | +1 | −571.92829 | −1.075 −1.036 3.038 3.175 |
| VASP | supercell | pbesol | 300 eV | 119 | one point | -1 | −566.61757 | −0.531 1.333 3.099 3.227 |
| VASP | supercell | pbesol | 300 eV | 119 | one point | -1 | −566.61679 | −0.529 1.339 3.096 3.227 |
| VASP | supercell | pbesol | 300 eV | 119 | one point | -1 | −566.61516 | −0.538 1.341 3.098 3.227 |
| VASP | supercell | pbesol | 300 eV | 119 | one point |  | −568.98533 | −1.075 2.790 2.870 3.156; −1.094 −1.072 2.916 3.027 |
| VASP | supercell | pbesol | 300 eV | 119 | one point |  | −568.63259 | −1.042 2.111 3.064 3.189; −1.049 −1.029 2.826 3.076 |
| VASP | supercell | pbesol | 300 eV | 119 | one point |  | −569.23997 | −1.023 2.131 3.103 3.238; −1.051 −1.001 2.527 3.108 |
| VASP | supercell | r2scan+rvv10 | 420 eV | 120 | one point |  | −1414.74560 | −1.787 −1.778 3.427 3.560 |
| VASP | supercell | r2scan+rvv10 | 420 eV | 119 | one point | +1 | −1410.12744 | −1.798 −1.752 3.311 3.459 |
| VASP | supercell | r2scan+rvv10 | 420 eV | 119 | one point | -1 | −1405.19933 | −1.357 0.770 3.382 3.528 |
| VASP | supercell | r2scan+rvv10 | 420 eV | 119 | one point |  | −1407.38960 | −1.739 1.902 3.378 3.524; −1.760 −1.715 2.656 3.384 |
| VASP | supercell distorted for a carrier | pbesol | 300 eV | 119 | one point | +1 | −570.00737 | −0.909 −0.887 0.520 3.047 |
| VASP | supercell distorted for a carrier | r2scan+rvv10 | 420 eV | 119 | one point | +1 | −1407.79841 | −1.607 −1.587 0.182 3.201 |
| VASP | supercell | pbesol | 300 eV | 119 | one point | +1 | −571.92755 | −1.074 −1.042 3.042 3.179 |
| VASP | supercell | pbesol | 300 eV | 120 | one point |  | −574.92426 | −1.057 −1.044 3.141 3.263 |
